# Thermal expansion and heat capacity: La2Cr5O18, polymorph S5

The nominal charges in La2Cr5O18 are La +3, Cr +6 and O -2.

Thermal expansion and heat capacity of polymorph S5, from harmonic phonons in the learned potential
| At 300 K | Value | Error bar | The bar covers |
| --- | --- | --- | --- |
| Volume expansion, first order (10⁻⁶/K) | 46.9 | ±0.5 | supercell, mesh and strain; the two theories |
| Volume expansion, quasi-harmonic over volume (10⁻⁶/K) | 46.7 | ±2.7 | the two theories; the fit's range |
| Grüneisen parameter, αBV/Cv | 0.62 | ±0.01 | supercell, mesh and strain; the two theories |
| Cp (J/(K mol of atoms)) | 18.31 | ±0.01 | supercell, mesh and strain; the expansion's bar |
| Vibrational entropy (J/(K mol of atoms)) | 22.51 | ±0.01 | supercell, mesh and strain |
| Static bulk modulus (GPa) | 25.8 | ±0.1 | supercell, mesh and strain |
| Bulk modulus, quasi-harmonic over volume (GPa) | 26.4 | ±1.0 | the fit's range |
| Cp (J/(g K)) | 0.554 | ±0.001 | supercell, mesh and strain; the expansion's bar |
| Debye temperature of the hot limit, from the mean square frequency (K) | 950 | not calculated | nothing |

Linear expansion of S5 at 300 K, to first order (10⁻⁶/K)
| Run | Along a | Along b | Along c | Least principal value | Middle | Greatest |
| --- | --- | --- | --- | --- | --- | --- |
| Main | 12.9 | 16.0 | 20.1 | 8.8 | 17.1 | 21.0 |
| Repeated with other settings | 13.2 | 15.1 | 20.8 | 8.2 | 16.6 | 21.7 |

Against temperature
| T (K) | Volume expansion, first order (10⁻⁶/K) | Volume expansion, quasi-harmonic over volume (10⁻⁶/K) | Cp, first order (J/(g K)) | Bulk modulus, quasi-harmonic over volume (GPa) |
| --- | --- | --- | --- | --- |
| 100 | 31.5 | 31.8 | 0.283 | 26.2 |
| 200 | 42.9 | 42.9 | 0.456 | 26.3 |
| 300 | 46.9 | 46.7 | 0.554 | 26.4 |
| 400 | 48.8 | 48.4 | 0.618 | 26.6 |
| 600 | 50.5 | 50.0 | 0.689 | 26.8 |
| 900 | 51.5 | 51.1 | 0.735 | 27.0 |

Sources of the error bar on the first-order volume expansion of S5, added in quadrature
| Source | Arithmetic | Change (10⁻⁶/K) |
| --- | --- | --- |
| supercell, mesh and strain | 46.40 − 46.88 | −0.48 |
| the two theories | 46.66 − 46.88 | −0.22 |

Limits and warnings
No bar covers anharmonicity beyond the quasi-harmonic level or the functional's error.
In S5 47% of the rms force at 600 K isn't harmonic, so its values at that temperature and above are rough.
No separate long-range electric term is added to the phonons, so the splitting of longitudinal from transverse optical modes is missing at Γ and rough near it.
Values above room temperature assume that the phase survives.

Wall time and hardware
The relaxation and the phonons at rest, under strain and at each volume, with their tests, in the learned potential, for S5 (50 atoms in the cell): 154 s on one H100 and 20 CPU cores, both shared with up to five other calculations.


The quasi-harmonic bulk modulus rises on warming here, which is suspect. The scan over volume keeps the shape of least static
  energy at each volume, and not that of least free energy. In another structure, where that was tested by freeing all six
  strains, it had left the expansion above 300 K too low. So the quasi-harmonic values are rough, most of all when hot.